# The removal of one atom for S4: NaZn2AsSe

Its self-consistent runs, the preliminary ones and those for corrections included. Energies and band edges depend on the cutoff and k-points, and different programs and functionals share no zero
| Program | Functional | Cutoff (eV) | Cell | Å³/atom | k-points | Energy (eV) | Pressure (GPa) | Largest force (eV/Å) |
| --- | --- | --- | --- | --- | --- | --- | --- | --- |
| VASP | r2scan+rvv10 | 600 | Na5Zn12As6Se6 | 21.869 | 4 | −307.38300 | −0.304 | 0.2030 |
| VASP | r2scan+rvv10 (spin) | 600 | Na5Zn12As6Se6 | 21.869 | 4 | −307.38299 | −0.322 | 0.2025 |
| VASP | r2scan+rvv10 (spin) | 600 | Na5Zn12As6Se6 | 21.869 | 4 | −307.38299 | −0.309 | 0.2025 |
| VASP | r2scan+rvv10 | 600 | Na5Zn12As6Se6 | 21.656 | 4 | −307.43015 | −0.015 | 0.0141 |
| VASP | r2scan+rvv10 | 600 | Na5Zn12As6Se6 | 21.505 | 4 | −307.39271 | −0.365 | 0.2066 |
| VASP | r2scan+rvv10 (spin) | 600 | Na5Zn12As6Se6 | 21.505 | 4 | −307.39271 | −0.349 | 0.2066 |
| VASP | r2scan+rvv10 (spin) | 600 | Na5Zn12As6Se6 | 21.505 | 4 | −307.39271 | −0.353 | 0.2062 |
| VASP | r2scan+rvv10 | 600 | Na5Zn12As6Se6 | 21.334 | 4 | −307.46665 | 0.030 | 0.0150 |
| VASP | r2scan+rvv10 | 600 | Na5Zn12As6Se6 | 21.354 | 4 | −307.46724 | −0.002 | 0.0040 |
| VASP | r2scan+rvv10 (spin) | 600 | Na5Zn12As6Se6 | 21.373 | 6 | −307.46710 | −0.022 | 0.0224 |
| VASP | r2scan+rvv10 (spin) | 600 | Na5Zn12As6Se6 | 21.356 | 6 | −307.46712 | −0.004 | 0.0191 |
| VASP | r2scan+rvv10 | 600 | Na5Zn12As6Se6 | 21.359 | 4 | −307.46730 | −0.009 | 0.0010 |
| VASP | r2scan+rvv10 | 600 | Na5Zn12As6Se6 | 21.359 | 8 | −307.49330 | 0.078 | 0.0089 |
| VASP | r2scan+rvv10 | 600 | Na6Zn12As6Se6 | 21.047 | 4 | −312.83216 | 0.013 | 0.0093 |
| VASP | r2scan+rvv10 | 600 | Na6Zn12As6Se6 | 21.047 | 8 | −312.90567 | 0.057 | 0.0090 |
